# Thermoelectric transport: K5Mn5Se3Br9, polymorph S57

The nominal charges in K5Mn5Se3Br9 are K +1, Mn +2, Se -2 and Br -1.

Seebeck coefficient from the bands alone at 300 K, by net doping, for S57 with a gap of 2.58 eV, in μV/K (VASP, r²SCAN+U without spin–orbit coupling; BoltzTraP2; ± is the largest change with a tenth of the k-points left out)
| State | Carriers | 10¹⁸ per cm³ | 10¹⁹ | 10²⁰ | 10¹⁹, with the rate following the density of states |
| --- | --- | --- | --- | --- | --- |
| S57 | holes | +525 | +326 ± 1 | +121 | +328 |
| S57 | electrons | −368 | −199 ± 3 | −113 | −116 |

Spins
U − J is 1.6 eV on Mn d, as fixed by matching HSE06's moment in this compound. The moments were started opposed, as in the lowest of the calculated orders that fit this cell, and the cell ended with 5.0 μB. That state is kept at every temperature. That parts the two spins' edges by 78 meV for holes and 193 meV for electrons. Once heat disorders the moments both spins would count alike, which can double a band's effective density of states and add up to (k/e) ln 2 to the size of its Seebeck coefficient.

No power factor or zT
Neither is given for holes and electrons, since their scattering wasn't calculated.
